# A pull to the peak of the stress for S4: Sr2HSN

Its self-consistent runs. A gap that is reported also takes in k-points off these meshes
| Program | Functional | Cutoff (eV) | Cell | Å³/atom | k-points | Energy (eV) | Band edges on its mesh (eV) | Pressure (GPa) | Largest force (eV/Å) |
| --- | --- | --- | --- | --- | --- | --- | --- | --- | --- |
| Our DFT code | r2scan+rvv10 | 500 | Sr4N2H2S2 | 19.367 | 32 | −16840.87027 | 6.2113 9.0805 | −0.459 | 0.0009 |
| Our DFT code | r2scan+rvv10 | 500 | Sr4N2H2S2 | 19.565 | 32 | −16840.86387 | 6.1093 8.9833 | −1.031 | 0.0018 |
| Our DFT code | r2scan+rvv10 | 500 | Sr4N2H2S2 | 19.557 | 32 | −16840.86050 | 6.1125 9.0134 | −0.919 | 0.0008 |
| Our DFT code | r2scan+rvv10 | 500 | Sr4N2H2S2 | 19.366 | 32 | −16840.86899 | 6.2364 9.0810 | −0.435 | 0.0007 |
| Our DFT code | r2scan+rvv10 | 500 | Sr4N2H2S2 | 19.318 | 32 | −16840.87171 | 6.2453 9.0929 | −0.341 | 0.0020 |
| Our DFT code | r2scan+rvv10 | 500 | Sr4N2H2S2 | 19.322 | 32 | −16840.87172 | 6.2434 9.0918 | −0.351 | 0.0005 |
| Our DFT code | r2scan+rvv10 | 500 | Sr4N2H2S2 | 19.419 | 32 | −16840.76799 | 6.2312 8.9913 | −0.498 | 0.0009 |
| Our DFT code | r2scan+rvv10 | 500 | Sr4N2H2S2 | 19.693 | 32 | −16840.78556 | 6.0664 8.9020 | −1.213 | 0.0005 |
| Our DFT code | r2scan+rvv10 | 500 | Sr4N2H2S2 | 20.171 | 32 | −16840.55842 | 5.8620 8.6848 | −1.843 | 0.0067 |
| Our DFT code | r2scan+rvv10 | 500 | Sr4N2H2S2 | 20.205 | 32 | −16840.55861 | 5.8471 8.6729 | −1.927 | 0.0050 |
| Our DFT code | r2scan+rvv10 | 500 | Sr4N2H2S2 | 20.700 | 32 | −16840.29709 | 5.6181 8.2466 | −2.129 | 0.0040 |
| Our DFT code | r2scan+rvv10 | 500 | Sr4N2H2S2 | 20.453 | 32 | −16840.32608 | 5.8783 8.3994 | −1.753 | 0.0027 |
| Our DFT code | r2scan+rvv10 | 500 | Sr4N2H2S2 | 19.897 | 32 | −16840.32330 | 6.2201 8.7268 | −0.678 | 0.0025 |
| Our DFT code | r2scan+rvv10 | 500 | Sr4N2H2S2 | 20.151 | 32 | −16840.33961 | 6.0624 8.5576 | −1.147 | 0.0085 |
| Our DFT code | r2scan+rvv10 | 500 | Sr4N2H2S2 | 20.171 | 32 | −16840.33984 | 6.0516 8.5446 | −1.209 | 0.0101 |
| Our DFT code | r2scan+rvv10 | 500 | Sr4N2H2S2 | 19.951 | 32 | −16840.68433 | 5.9498 8.7818 | −1.628 | 0.0054 |
| Our DFT code | r2scan+rvv10 | 500 | Sr4N2H2S2 | 20.454 | 32 | −16840.42060 | 5.7390 8.4976 | −2.050 | 0.0123 |
| Our DFT code | r2scan+rvv10 | 500 | Sr4N2H2S2 | 20.422 | 32 | −16840.42082 | 5.7547 8.5090 | −1.972 | 0.0065 |
| Our DFT code | r2scan+rvv10 | 500 | Sr4N2H2S2 | 20.314 | 32 | −16840.48974 | 5.8016 8.6175 | −1.976 | 0.0097 |
| Our DFT code | r2scan+rvv10 | 500 | Sr4N2H2S2 | 20.325 | 32 | −16840.48984 | 5.7976 8.6091 | −2.003 | 0.0079 |
| Our DFT code | r2scan+rvv10 | 500 | Sr4N2H2S2 | 20.529 | 32 | −16840.35617 | 5.7018 8.3780 | −1.951 | 0.0074 |
| Our DFT code | r2scan+rvv10 | 500 | Sr4N2H2S2 | 20.456 | 32 | −16840.35827 | 5.7492 8.3684 | −1.825 | 0.0055 |
| Our DFT code | r2scan+rvv10 | 500 | Sr4N2H2S2 | 20.173 | 32 | −16840.37699 | 6.0075 8.5784 | −1.360 | 0.0060 |
| Our DFT code | r2scan+rvv10 | 500 | Sr4N2H2S2 | 19.615 | 32 | −16840.34463 | 6.3677 8.9491 | −0.174 | 0.0081 |
| Our DFT code | r2scan+rvv10 | 500 | Sr4N2H2S2 | 20.052 | 32 | −16840.37969 | 6.0906 8.6720 | −1.108 | 0.0046 |
| Our DFT code | r2scan+rvv10 | 500 | Sr4N2H2S2 | 20.064 | 32 | −16840.37978 | 6.0839 8.6640 | −1.146 | 0.0042 |
